# A search under pressure: Lu9Nb2Tl

DFT here is VASP in r²SCAN+rVV10.

S803 at 15 GPa, as DFT relaxed it:
C2/m; a 14.655, b 6.318, c 11.999, α 90.0, β 112.7, γ 90.0
Lu 8j 0.612 0.753 0.026
Lu 4i 0.195 0.500 0.864
Lu 8j 0.056 0.249 0.645
Lu 4i 0.974 0.000 0.805
Lu 8j 0.280 0.759 0.699
Lu 4i 0.862 0.500 0.535
Nb 4i 0.973 0.500 0.809
Nb 4i 0.192 0.000 0.860
Tl 4i 0.139 0.000 0.474
Lu has 12 neighbours at 3.01–3.27 Å; Nb has 12 neighbours at 3.01–3.16 Å; Tl has 12 neighbours at 3.05–3.21 Å.

VASP's OSZICAR for S803 at 15 GPa, and the stress from its OUTCAR, to which the script adds a correction for the finite basis (the Pulay stress):
       N       E                     dE             d eps       ncg     rms          rms(c)
DAV:   1    -0.879386907757E+03   -0.87939E+03   -0.22387E+01 43845   0.527E+01    0.439E+01
DAV:   2    -0.880347582076E+03   -0.96067E+00   -0.42992E+01 47085   0.241E+01    0.151E+01
DAV:   3    -0.877735621644E+03    0.26120E+01   -0.39161E+01 46950   0.253E+01    0.104E+01
DAV:   4    -0.876137022481E+03    0.15986E+01   -0.86427E+00 49230   0.114E+01    0.363E+00
DAV:   5    -0.876243822671E+03   -0.10680E+00   -0.16033E+00 46965   0.133E+01    0.822E-01
DAV:   6    -0.876288407198E+03   -0.44585E-01   -0.39170E-01 41340   0.326E+00    0.166E+00
DAV:   7    -0.876297716985E+03   -0.93098E-02   -0.99708E-02 35880   0.345E+00    0.492E-01
DAV:   8    -0.876299504419E+03   -0.17874E-02   -0.24183E-02 40275   0.305E+00    0.397E-01
DAV:   9    -0.876301617328E+03   -0.21129E-02   -0.23678E-02 40140   0.916E-01    0.264E-01
DAV:  10    -0.876303032151E+03   -0.14148E-02   -0.14453E-02 37140   0.797E-01    0.238E-01
DAV:  11    -0.876303375099E+03   -0.34295E-03   -0.32365E-03 38670   0.686E-01    0.206E-01
DAV:  12    -0.876303947458E+03   -0.57236E-03   -0.44943E-03 46545   0.197E-01    0.100E-01
DAV:  13    -0.876304007469E+03   -0.60012E-04   -0.64940E-04 35415   0.135E-01    0.618E-02
DAV:  14    -0.876304040092E+03   -0.32622E-04   -0.12953E-04 31515   0.210E-01    0.289E-02
DAV:  15    -0.876304049151E+03   -0.90590E-05   -0.48055E-05 27480   0.112E-01    0.206E-02
DAV:  16    -0.876304055676E+03   -0.65257E-05   -0.65513E-05 29190   0.497E-02
   1 F= -.87630406E+03 E0= -.87627010E+03  d E =-.679178E-01
  in kB     149.35393   149.78862   150.18277    -0.00000    -0.00000    -0.26044
  external pressure =      149.78 kB  Pullay stress =        0.00 kB

Lu at 15 GPa, as DFT relaxed it:
P63/mmc; a 3.248, b 3.248, c 5.071, α 90.0, β 90.0, γ 120.0
Lu 2d 0.333 0.667 0.750
Lu has 12 neighbours at 3.15–3.25 Å.

VASP's OSZICAR for Lu at 15 GPa, and the stress from its OUTCAR, to which the script adds a correction for the finite basis (the Pulay stress):
       N       E                     dE             d eps       ncg     rms          rms(c)
DAV:   1    -0.741491838733E+02   -0.74149E+02   -0.64640E-01  8040   0.672E+00    0.825E-01
DAV:   2    -0.741326492525E+02    0.16535E-01   -0.92633E-02  8816   0.379E+00    0.185E-01
DAV:   3    -0.741351662005E+02   -0.25169E-02   -0.60077E-03  8008   0.487E-01    0.142E-01
DAV:   4    -0.741367259911E+02   -0.15598E-02   -0.17838E-03  9416   0.235E-01    0.715E-02
DAV:   5    -0.741368628173E+02   -0.13683E-03   -0.88109E-05  7480   0.771E-02    0.289E-02
DAV:   6    -0.741370020204E+02   -0.13920E-03   -0.17288E-05  7120   0.294E-02    0.629E-03
DAV:   7    -0.741369880918E+02    0.13929E-04   -0.94963E-07  5976   0.959E-03    0.143E-03
DAV:   8    -0.741369914547E+02   -0.33629E-05   -0.20210E-07  4088   0.343E-03    0.696E-04
DAV:   9    -0.741369935833E+02   -0.21286E-05   -0.68112E-08  3520   0.172E-03    0.846E-05
DAV:  10    -0.741369931054E+02    0.47792E-06   -0.23691E-08  3480   0.101E-03
   1 F= -.74136993E+02 E0= -.74128526E+02  d E =-.169346E-01
  in kB     150.26974   150.26974   145.07185    -0.00000     0.00000    -0.00000
  external pressure =      148.54 kB  Pullay stress =        0.00 kB

Lu2Tl at 15 GPa, as DFT relaxed it:
P63/mmc; a 4.986, b 4.986, c 6.115, α 90.0, β 90.0, γ 120.0
Lu 2a 0.000 0.000 0.000
Lu 2c 0.333 0.667 0.250
Tl 2d 0.667 0.333 0.250
Lu has 11 or 14 neighbours at 2.88–3.26 Å; Tl has 11 neighbours at 2.88–3.26 Å.

VASP's OSZICAR for Lu2Tl at 15 GPa, and the stress from its OUTCAR, to which the script adds a correction for the finite basis (the Pulay stress):
       N       E                     dE             d eps       ncg     rms          rms(c)
DAV:   1    -0.255390479867E+03   -0.25539E+03   -0.19216E+00  9136   0.144E+01    0.103E+00
DAV:   2    -0.255376131500E+03    0.14348E-01   -0.33248E-01 10872   0.850E+00    0.527E-01
DAV:   3    -0.255392109922E+03   -0.15978E-01   -0.15495E-01  8224   0.365E+00    0.358E-01
DAV:   4    -0.255394908146E+03   -0.27982E-02   -0.18088E-02  8608   0.339E+00    0.212E-01
DAV:   5    -0.255398164675E+03   -0.32565E-02   -0.13574E-02  9912   0.172E+00    0.169E-01
DAV:   6    -0.255398497945E+03   -0.33327E-03   -0.31673E-03  8400   0.399E+00    0.437E-02
DAV:   7    -0.255399120646E+03   -0.62270E-03   -0.40624E-03 10616   0.590E-01    0.393E-02
DAV:   8    -0.255399231314E+03   -0.11067E-03   -0.11208E-03  8192   0.627E-01    0.104E-02
DAV:   9    -0.255399332564E+03   -0.10125E-03   -0.48208E-04  8864   0.142E-01    0.779E-03
DAV:  10    -0.255399333181E+03   -0.61709E-06   -0.13521E-04  6880   0.188E-01    0.121E-02
DAV:  11    -0.255399323840E+03    0.93412E-05   -0.15420E-05  6536   0.129E-01    0.603E-03
DAV:  12    -0.255399326482E+03   -0.26418E-05   -0.35105E-06  4520   0.754E-02    0.135E-03
DAV:  13    -0.255399325325E+03    0.11568E-05   -0.12137E-05  6640   0.201E-02
   1 F= -.25539933E+03 E0= -.25538131E+03  d E =-.360257E-01
  in kB     149.84746   149.84746   145.81608     0.00000    -0.00000     0.00000
  external pressure =      148.50 kB  Pullay stress =        0.00 kB

Nb at 15 GPa, as DFT relaxed it:
Im-3m; a 3.214, b 3.214, c 3.214, α 90.0, β 90.0, γ 90.0
Nb 2a 0.000 0.000 0.000
Nb has 14 neighbours at 2.78–3.21 Å.

VASP's OSZICAR for Nb at 15 GPa, and the stress from its OUTCAR, to which the script adds a correction for the finite basis (the Pulay stress):
       N       E                     dE             d eps       ncg     rms          rms(c)
DAV:   1    -0.258944016454E+02   -0.25894E+02   -0.51642E-01  7064   0.670E+00    0.174E+01
DAV:   2    -0.258701723232E+02    0.24229E-01   -0.15535E-02  7784   0.174E+00    0.849E+00
DAV:   3    -0.258651912642E+02    0.49811E-02   -0.90091E-03  8240   0.106E+00    0.284E-01
DAV:   4    -0.258650500929E+02    0.14117E-03   -0.64753E-04  7760   0.311E-01    0.333E-01
DAV:   5    -0.258650694226E+02   -0.19330E-04   -0.21736E-05  6440   0.261E-02    0.241E-01
DAV:   6    -0.258650995143E+02   -0.30092E-04   -0.12603E-05  5776   0.221E-02    0.931E-02
DAV:   7    -0.258650985467E+02    0.96768E-06   -0.13090E-06  6640   0.759E-03    0.221E-02
DAV:   8    -0.258650989753E+02   -0.42862E-06   -0.15830E-08  4200   0.890E-04    0.824E-03
DAV:   9    -0.258650992843E+02   -0.30902E-06   -0.56868E-09  4088   0.855E-04    0.495E-04
DAV:  10    -0.258650992768E+02    0.75183E-08   -0.26590E-09  3744   0.508E-04
   1 F= -.25865099E+02 E0= -.25861800E+02  d E =-.659775E-02
  in kB     143.38303   143.38303   143.38303     0.00000     0.00000     0.00000
  external pressure =      143.38 kB  Pullay stress =        0.00 kB
